# The study of a defect in HSE06 for S1: Rb3Sb5Br28

Its self-consistent runs, the preliminary ones and those for corrections included. Energies and band edges depend on the cutoff and k-points, and different programs and functionals share no zero. A gap that is reported also takes in k-points off these meshes
| Program | Functional | Cutoff (eV) | Cell | Å³/atom | k-points | Energy (eV) | Band edges on its mesh (eV) | Pressure (GPa) | Largest force (eV/Å) |
| --- | --- | --- | --- | --- | --- | --- | --- | --- | --- |
| Our DFT code | r2scan+rvv10 | 500 | Rb3Sb5Br28 | 34.607 | 6 | −120502.97226 | 2.0289 2.9334 | −0.076 | 0.0522 |
| Our DFT code | r2scan+rvv10 | 500 | Rb3Sb5Br28 | 34.430 | 14 | −120502.97890 | 2.1041 2.9796 | 0.000 | 0.0007 |
| Our DFT code | r2scan+rvv10 | 500 | Rb3Sb5Br28 | 34.430 | 19 | −120502.97893 | 2.1042 2.9796 | 0.000 | 0.0006 |
| Our DFT code | r2scan (the frozen core as stored) | 500 | Rb3Sb5Br28 | 34.430 | 6 | −120556.29618 | 2.1110 2.9909 | 0.664 | 0.0464 |
| Our DFT code | r2scan (the frozen core as stored) | 500 | Rb3Sb5Br28 | 34.430 | 19 | −120556.29749 | 2.1101 2.9912 | 0.664 | 0.0458 |
| Our DFT code | r2scan (the frozen core as stored) | 500 | Rb3Sb5Br28 | 34.430 | 19 | −120556.29749 | 2.1101 2.9912 |  |  |
| Our DFT code | hse06 (the frozen core as stored) | 500 | Rb3Sb5Br28 | 34.430 | 3 | −120257.20866 | 1.6385 3.1723 |  |  |
| Our DFT code | r2scan (the frozen core as stored) | 500 | Rb3Sb5Br28 | 34.430 | 14 | −120556.29747 | 2.1101 2.9912 | 0.664 | 0.0458 |
| VASP | r2scan | 330 | Rb3Sb5Br28 | 34.430 | 14 | −568.05166 |  | 0.649 | 0.0379 |
| VASP | r2scan+rvv10 | 330 | Rb3Sb5Br28 | 34.430 | 14 | −560.60924 |  | 0.078 | 0.0676 |
| Our DFT code | r2scan | 500 | Rb3Sb5Br28 | 34.430 | 6 | −120556.30904 | 2.1173 2.9985 | 0.680 | 0.0413 |
| Our DFT code | r2scan | 500 | Rb3Sb5Br28 | 34.430 | 19 | −120556.31035 | 2.1164 2.9988 | 0.681 | 0.0407 |
| Our DFT code | r2scan | 500 | Rb3Sb5Br28 | 34.430 | 14 | −120556.31033 | 2.1164 2.9988 |  |  |

Its other runs
| Program | Run | Functional | Cutoff or basis | Atoms | k-mesh | Charge | Energy (eV) | Levels round the gap (eV) |
| --- | --- | --- | --- | --- | --- | --- | --- | --- |
| VASP | supercell | pbesol | 300 eV | 72 | one point |  | −200.03276 | −0.179 −0.111 0.579 0.777 |
| VASP | supercell | pbesol | 300 eV | 72 | one point | +1 | −204.40482 | −0.086 −0.034 0.600 0.860 |
| VASP | supercell | pbesol | 300 eV | 72 | one point | +1 | −204.32631 | −0.057 −0.007 0.596 0.824 |
| VASP | supercell | pbesol | 300 eV | 72 | one point | +1 | −204.20736 | −0.042 0.001 0.614 0.809 |
| VASP | supercell | pbesol | 300 eV | 72 | one point | +3 | −204.27213 | −0.134 −0.077 −0.023 0.607 |
| VASP | supercell | pbesol | 300 eV | 72 | one point | +3 | −204.27836 | −0.133 −0.074 −0.012 0.610 |
| VASP | supercell | pbesol | 300 eV | 72 | one point | +3 | −204.27802 | −0.127 −0.067 −0.005 0.607 |
| VASP | supercell | pbesol | 300 eV | 72 | one point | -1 | −203.39540 | −0.032 0.437 0.792 0.818 |
| VASP | supercell | pbesol | 300 eV | 72 | one point | -1 | −203.39415 | −0.033 0.435 0.792 0.817 |
| VASP | supercell | pbesol | 300 eV | 72 | one point | -1 | −203.39444 | −0.031 0.431 0.787 0.817 |
| VASP | supercell | pbesol | 300 eV | 72 | one point | -1 | −203.39420 | −0.031 0.434 0.788 0.817 |
| VASP | supercell | pbesol | 300 eV | 72 | one point | -1 | −203.39071 | −0.033 0.439 0.788 0.817 |
| VASP | supercell | pbesol | 300 eV | 72 | one point |  | −203.87443 | −0.052 0.479 0.789 0.823; −0.092 −0.043 0.538 0.836 |
| VASP | supercell | pbesol | 300 eV | 72 | one point |  | −203.88183 | −0.045 0.462 0.781 0.819; −0.082 −0.036 0.523 0.835 |
| VASP | supercell | pbesol | 300 eV | 72 | one point |  | −203.87617 | −0.051 0.483 0.793 0.823; −0.091 −0.042 0.540 0.838 |
| VASP | supercell | pbesol | 300 eV | 72 | one point | +2 | −204.34494 | −0.153 −0.136 0.591 0.863; −0.129 −0.109 −0.073 0.596 |
| VASP | supercell | pbesol | 300 eV | 72 | one point | +2 | −204.34784 | −0.151 −0.136 0.593 0.864; −0.128 −0.107 −0.071 0.598 |
| VASP | supercell | r2scan+rvv10 | 330 eV | 72 | one point |  | −1121.19571 | −0.455 −0.350 0.549 0.761 |
| VASP | supercell | r2scan+rvv10 | 330 eV | 72 | one point | +1 | −1137.05767 | −0.347 −0.299 0.566 0.836 |
| VASP | supercell | r2scan+rvv10 | 330 eV | 72 | one point | -1 | −1136.05016 | −0.344 0.401 0.750 0.789 |
| VASP | supercell | r2scan+rvv10 | 330 eV | 72 | one point |  | −1136.53729 | −0.331 0.399 0.726 0.796; −0.378 −0.325 0.536 0.832 |
| VASP | supercell | r2scan+rvv10 | 330 eV | 72 | one point | +2 | −1136.68181 | −0.485 −0.474 0.581 0.862; −0.437 −0.419 −0.389 0.585 |
